# The study of a defect in HSE06 for S227: MoXeO3

Its self-consistent runs, the preliminary ones and those for corrections included. Energies and band edges depend on the cutoff and k-points, and different programs and functionals share no zero. A gap that is reported also takes in k-points off these meshes
| Program | Functional | Cutoff (eV) | Cell | Å³/atom | k-points | Energy (eV) | Band edges on its mesh (eV) | Pressure (GPa) | Largest force (eV/Å) |
| --- | --- | --- | --- | --- | --- | --- | --- | --- | --- |
| Our DFT code | r2scan+rvv10 | 500 | Mo8Xe8O24 | 22.047 | 6 | −96662.51123 | 2.5621 4.0671 | −0.176 | 0.0775 |
| Our DFT code | r2scan+rvv10 | 500 | Mo8Xe8O24 | 21.981 | 6 | −96662.51372 | 2.5968 4.1036 | 0.001 | 0.0025 |
| Our DFT code | r2scan+rvv10 | 500 | Mo8Xe8O24 | 21.981 | 18 | −96662.51447 | 2.5967 4.1037 | 0.000 | 0.0038 |
| Our DFT code | r2scan (the frozen core as stored) | 500 | Mo8Xe8O24 | 21.981 | 6 | −96699.59219 | 2.6104 4.1090 | 0.738 | 0.0615 |
| Our DFT code | r2scan (the frozen core as stored) | 500 | Mo8Xe8O24 | 21.981 | 18 | −96699.59293 | 2.6104 4.1090 | 0.737 | 0.0614 |
| Our DFT code | r2scan (the frozen core as stored) | 500 | Mo8Xe8O24 | 21.981 | 18 | −96699.59293 | 2.6104 4.1090 |  |  |
| Our DFT code | hse06 (the frozen core as stored) | 500 | Mo8Xe8O24 | 21.981 | 4 | −96500.87717 | 2.1689 4.3531 |  |  |
| Our DFT code | r2scan (the frozen core as stored) | 500 | Mo8Xe8O24 | 21.981 | 12 | −96699.59298 | 2.6104 4.1090 | 0.737 | 0.0614 |
| VASP | r2scan | 420 | Mo8Xe8O24 | 21.981 | 12 | −608.85949 |  | −0.953 | 0.2743 |
| VASP | r2scan+rvv10 | 420 | Mo8Xe8O24 | 21.981 | 12 | −599.07244 |  | −1.666 | 0.2246 |
| Our DFT code | r2scan | 500 | Mo8Xe8O24 | 21.981 | 6 | −96699.57276 | 2.6077 4.1106 | 0.767 | 0.0552 |
| Our DFT code | r2scan | 500 | Mo8Xe8O24 | 21.981 | 18 | −96699.57350 | 2.6076 4.1107 | 0.766 | 0.0545 |
| Our DFT code | r2scan | 500 | Mo8Xe8O24 | 21.981 | 6 | −96699.57276 | 2.6077 4.1106 |  |  |
| Our DFT code | r2scan | 500 | Mo8Xe8O24 | 21.981 | 10 | −96699.57345 | 2.6077 4.1106 |  |  |

Its other runs
| Program | Run | Functional | Cutoff or basis | Atoms | k-mesh | Charge | Energy (eV) | Levels round the gap (eV) |
| --- | --- | --- | --- | --- | --- | --- | --- | --- |
| VASP | supercell | pbesol | 300 eV | 80 | one point |  | −561.46412 | −1.826 −1.763 −0.222 −0.207 |
| VASP | supercell | pbesol | 300 eV | 79 | one point | +2 | −552.17084 | −1.462 −1.411 −1.369 −0.489 |
| VASP | supercell | pbesol | 300 eV | 79 | one point | +2 | −551.42507 | −1.253 −1.180 −0.861 −0.630 |
| VASP | supercell | pbesol | 300 eV | 79 | one point | +2 | −552.14717 | −1.401 −1.329 −1.286 −0.701 |
| VASP | supercell | pbesol | 300 eV | 79 | one point |  | −554.17764 | −1.788 −0.644 −0.304 −0.129 |
| VASP | supercell | pbesol | 300 eV | 79 | one point | +1 | −553.41494 | −1.473 −1.160 −0.493 −0.405; −1.545 −1.473 −0.901 −0.410 |
| VASP | supercell | pbesol | 300 eV | 79 | one point | +1 | −553.41183 | −1.485 −1.143 −0.479 −0.400; −1.569 −1.485 −0.884 −0.400 |
| VASP | supercell | r2scan+rvv10 | 420 eV | 80 | one point |  | −1198.23540 | −2.373 −2.287 −0.215 −0.207 |
| VASP | supercell | r2scan+rvv10 | 420 eV | 79 | one point | +2 | −1187.69881 | −1.747 −1.661 −1.467 −0.877 |
| VASP | supercell | r2scan+rvv10 | 420 eV | 79 | one point |  | −1189.94629 | −2.288 −0.775 −0.292 −0.176 |
| VASP | supercell | r2scan+rvv10 | 420 eV | 79 | one point | +1 | −1189.15153 | −1.970 −1.426 −0.555 −0.401; −2.066 −1.970 −0.866 −0.432 |
| VASP | supercell | pbesol | 300 eV | 80 | one point |  | −561.44922 | −1.834 −1.773 −0.240 −0.223 |
| VASP | supercell | hse06 | 420 eV | 79 | one point | +2 | −652.66980 | −2.154 −2.066 −1.225 −0.601 |
| VASP | supercell | hse06 | 420 eV | 80 | one point |  | −663.92907 | −2.780 −2.701 0.054 0.063 |
| VASP | supercell | hse06 | 420 eV | 79 | one point | +1 | −654.06246 | −2.352 −1.840 −0.306 −0.161; −2.450 −2.352 −0.607 −0.172 |
| VASP | supercell | hse06 | 420 eV | 79 | one point |  | −654.71402 | −2.702 −1.020 −0.024 0.061 |

Further known sources of error: the electrons' incomplete convergence.
